# Tests for magnetic moments: Zr2Si3Se9O

The nominal charges in Zr2Si3Se9O are Zr +4, Si +4, Se -2 and O -2.

Our DFT code, spin-polarised r²SCAN, polymorph S2, seeded moments: parallel (some lines and columns)
Crystal: 45 atoms, lattice volume = 1187.648 Å³
Starting moments: Σ|m| = 45 μB on 45 of 45 sites
SCF iter   1: F=-180506.288822 eV  dr2=9.49e1  M=3.176 μB ∫|m|=4.343 μB
SCF iter   2: F=-180576.884013 eV  dr2=1.02e1  M=0.007 μB ∫|m|=2.473 μB
SCF iter  10: F=-180579.837149 eV  dr2=7.70e-5  M=0.000 μB ∫|m|=0.183 μB
SCF iter  18: F=-180579.837935 eV  dr2=2.02e-10  M=0.000 μB ∫|m|=0.000 μB
SCF converged after 18 iterations
Magnetization: 0.0000 μB (279.0000 up, 279.0000 down)
Absolute magnetization: 0.0001 μB (∫|ρ↑−ρ↓|, with the PAW one-centre terms)
E sigma→0 (E₀):  -180579.837935 eV

Our DFT code, spin-polarised r²SCAN, polymorph S2, seeded moments: opposed 1 (some lines and columns)
Crystal: 45 atoms, lattice volume = 1187.648 Å³
Starting moments: Σ|m| = 45 μB on 45 of 45 sites
SCF iter   1: F=-180506.139027 eV  dr2=9.46e1  M=-0.232 μB ∫|m|=8.227 μB
SCF iter   2: F=-180555.668798 eV  dr2=3.62e1  M=-0.098 μB ∫|m|=5.616 μB
SCF iter  10: F=-180579.832845 eV  dr2=2.28e-4  M=0.000 μB ∫|m|=0.494 μB
SCF iter  19: F=-180579.837935 eV  dr2=1.97e-10  M=0.000 μB ∫|m|=0.000 μB
SCF converged after 19 iterations
Magnetization: 0.0000 μB (279.0000 up, 279.0000 down)
Absolute magnetization: 0.0001 μB (∫|ρ↑−ρ↓|, with the PAW one-centre terms)
E sigma→0 (E₀):  -180579.837935 eV

Our DFT code, spin-polarised r²SCAN, polymorph S2, seeded moments: opposed 2 (some lines and columns)
Crystal: 45 atoms, lattice volume = 1187.648 Å³
Starting moments: Σ|m| = 45 μB on 45 of 45 sites
SCF iter   1: F=-180504.475363 eV  dr2=9.63e1  M=0.221 μB ∫|m|=7.636 μB
SCF iter   2: F=-180554.598610 eV  dr2=3.73e1  M=0.218 μB ∫|m|=5.099 μB
SCF iter  10: F=-180579.834744 eV  dr2=2.41e-4  M=0.000 μB ∫|m|=0.380 μB
SCF iter  19: F=-180579.837935 eV  dr2=1.11e-10  M=0.000 μB ∫|m|=0.000 μB
SCF converged after 19 iterations
Magnetization: 0.0000 μB (279.0000 up, 279.0000 down)
Absolute magnetization: 0.0001 μB (∫|ρ↑−ρ↓|, with the PAW one-centre terms)
E sigma→0 (E₀):  -180579.837935 eV

Our DFT code, spin-polarised r²SCAN, polymorph S3, seeded moments: parallel (some lines and columns)
Crystal: 45 atoms, lattice volume = 1190.885 Å³
Starting moments: Σ|m| = 45 μB on 45 of 45 sites
SCF iter   1: F=-180504.697211 eV  dr2=9.69e1  M=3.190 μB ∫|m|=4.409 μB
SCF iter   2: F=-180553.343109 eV  dr2=3.90e1  M=0.870 μB ∫|m|=2.753 μB
SCF iter  11: F=-180579.853299 eV  dr2=1.22e-2  M=0.000 μB ∫|m|=0.135 μB
SCF iter  21: F=-180579.857117 eV  dr2=1.43e-8  M=0.000 μB ∫|m|=0.000 μB
SCF converged after 21 iterations
Magnetization: 0.0000 μB (279.0000 up, 279.0000 down)
Absolute magnetization: 0.0001 μB (∫|ρ↑−ρ↓|, with the PAW one-centre terms)
E sigma→0 (E₀):  -180579.857117 eV

Our DFT code, spin-polarised r²SCAN, polymorph S3, seeded moments: opposed 1 (some lines and columns)
Crystal: 45 atoms, lattice volume = 1190.885 Å³
Starting moments: Σ|m| = 45 μB on 45 of 45 sites
SCF iter   1: F=-180501.618020 eV  dr2=9.94e1  M=-0.617 μB ∫|m|=8.356 μB
SCF iter   2: F=-180555.870283 eV  dr2=3.61e1  M=-0.007 μB ∫|m|=5.621 μB
SCF iter  10: F=-180579.852093 eV  dr2=6.99e-5  M=0.000 μB ∫|m|=0.496 μB
SCF iter  19: F=-180579.857117 eV  dr2=1.11e-10  M=0.000 μB ∫|m|=0.000 μB
SCF converged after 19 iterations
Magnetization: 0.0000 μB (279.0000 up, 279.0000 down)
Absolute magnetization: 0.0001 μB (∫|ρ↑−ρ↓|, with the PAW one-centre terms)
E sigma→0 (E₀):  -180579.857117 eV

Our DFT code, spin-polarised r²SCAN, polymorph S3, seeded moments: opposed 2 (some lines and columns)
Crystal: 45 atoms, lattice volume = 1190.885 Å³
Starting moments: Σ|m| = 45 μB on 45 of 45 sites
SCF iter   1: F=-180502.286283 eV  dr2=9.89e1  M=-0.048 μB ∫|m|=8.021 μB
SCF iter   2: F=-180555.575994 eV  dr2=3.65e1  M=-0.060 μB ∫|m|=5.173 μB
SCF iter  10: F=-180579.853814 eV  dr2=2.39e-4  M=0.000 μB ∫|m|=0.410 μB
SCF iter  19: F=-180579.857117 eV  dr2=1.04e-10  M=0.000 μB ∫|m|=0.000 μB
SCF converged after 19 iterations
Magnetization: 0.0000 μB (279.0000 up, 279.0000 down)
Absolute magnetization: 0.0001 μB (∫|ρ↑−ρ↓|, with the PAW one-centre terms)
E sigma→0 (E₀):  -180579.857117 eV

Our DFT code, spin-polarised r²SCAN, polymorph S4, seeded moments: parallel (some lines and columns)
Crystal: 30 atoms, lattice volume = 791.415 Å³
Starting moments: Σ|m| = 30 μB on 30 of 30 sites
SCF iter   1: F=-120305.589131 eV  dr2=9.73e1  M=3.128 μB ∫|m|=3.735 μB
SCF iter   2: F=-120369.109596 eV  dr2=2.58e1  M=0.522 μB ∫|m|=1.901 μB
SCF iter  11: F=-120386.559486 eV  dr2=8.28e-4  M=0.000 μB ∫|m|=0.047 μB
SCF iter  20: F=-120386.559720 eV  dr2=1.93e-9  M=0.000 μB ∫|m|=0.000 μB
SCF converged after 20 iterations
Magnetization: 0.0000 μB (186.0000 up, 186.0000 down)
Absolute magnetization: 0.0001 μB (∫|ρ↑−ρ↓|, with the PAW one-centre terms)
E sigma→0 (E₀):  -120386.559720 eV

Our DFT code, spin-polarised r²SCAN, polymorph S4, seeded moments: opposed 1 (some lines and columns)
Crystal: 30 atoms, lattice volume = 791.415 Å³
Starting moments: Σ|m| = 30 μB on 30 of 30 sites
SCF iter   1: F=-120316.145170 eV  dr2=8.64e1  M=0.436 μB ∫|m|=6.290 μB
SCF iter   2: F=-120369.105457 eV  dr2=2.55e1  M=0.019 μB ∫|m|=4.163 μB
SCF iter  11: F=-120386.558584 eV  dr2=1.91e-4  M=0.000 μB ∫|m|=0.198 μB
SCF iter  21: F=-120386.559720 eV  dr2=1.56e-10  M=0.000 μB ∫|m|=0.000 μB
SCF converged after 21 iterations
Magnetization: 0.0000 μB (186.0000 up, 186.0000 down)
Absolute magnetization: 0.0001 μB (∫|ρ↑−ρ↓|, with the PAW one-centre terms)
E sigma→0 (E₀):  -120386.559720 eV

Our DFT code, spin-polarised r²SCAN, polymorph S4, seeded moments: opposed 2 (some lines and columns)
Crystal: 30 atoms, lattice volume = 791.415 Å³
Starting moments: Σ|m| = 30 μB on 30 of 30 sites
SCF iter   1: F=-120313.077200 eV  dr2=8.96e1  M=-0.811 μB ∫|m|=5.734 μB
SCF iter   2: F=-120369.694934 eV  dr2=2.51e1  M=-0.107 μB ∫|m|=3.609 μB
SCF iter  11: F=-120386.559586 eV  dr2=3.97e-5  M=0.000 μB ∫|m|=0.062 μB
SCF iter  20: F=-120386.559720 eV  dr2=1.23e-10  M=0.000 μB ∫|m|=0.000 μB
SCF converged after 20 iterations
Magnetization: 0.0000 μB (186.0000 up, 186.0000 down)
Absolute magnetization: 0.0001 μB (∫|ρ↑−ρ↓|, with the PAW one-centre terms)
E sigma→0 (E₀):  -120386.559720 eV

Our DFT code, spin-polarised r²SCAN, polymorph S5, seeded moments: parallel (some lines and columns)
Crystal: 45 atoms, lattice volume = 1196.760 Å³
Starting moments: Σ|m| = 45 μB on 45 of 45 sites
SCF iter   1: F=-180506.298800 eV  dr2=9.50e1  M=3.304 μB ∫|m|=4.474 μB
SCF iter   2: F=-180576.769207 eV  dr2=1.03e1  M=0.072 μB ∫|m|=2.477 μB
SCF iter  10: F=-180579.822402 eV  dr2=7.54e-5  M=0.000 μB ∫|m|=0.179 μB
SCF iter  18: F=-180579.823164 eV  dr2=1.40e-10  M=0.000 μB ∫|m|=0.000 μB
SCF converged after 18 iterations
Magnetization: 0.0000 μB (279.0000 up, 279.0000 down)
Absolute magnetization: 0.0001 μB (∫|ρ↑−ρ↓|, with the PAW one-centre terms)
E sigma→0 (E₀):  -180579.823164 eV

Our DFT code, spin-polarised r²SCAN, polymorph S5, seeded moments: opposed 1 (some lines and columns)
Crystal: 45 atoms, lattice volume = 1196.760 Å³
Starting moments: Σ|m| = 45 μB on 45 of 45 sites
SCF iter   1: F=-180505.321070 eV  dr2=9.55e1  M=0.476 μB ∫|m|=8.199 μB
SCF iter   2: F=-180556.365925 eV  dr2=3.56e1  M=0.071 μB ∫|m|=5.325 μB
SCF iter  10: F=-180579.818254 eV  dr2=8.46e-5  M=0.000 μB ∫|m|=0.470 μB
SCF iter  19: F=-180579.823164 eV  dr2=9.42e-11  M=0.000 μB ∫|m|=0.000 μB
SCF converged after 19 iterations
Magnetization: 0.0000 μB (279.0000 up, 279.0000 down)
Absolute magnetization: 0.0001 μB (∫|ρ↑−ρ↓|, with the PAW one-centre terms)
E sigma→0 (E₀):  -180579.823164 eV

Our DFT code, spin-polarised r²SCAN, polymorph S5, seeded moments: opposed 2 (some lines and columns)
Crystal: 45 atoms, lattice volume = 1196.760 Å³
Starting moments: Σ|m| = 45 μB on 45 of 45 sites
SCF iter   1: F=-180505.304095 eV  dr2=9.57e1  M=-0.240 μB ∫|m|=7.719 μB
SCF iter   2: F=-180556.635212 eV  dr2=3.54e1  M=-0.009 μB ∫|m|=5.043 μB
SCF iter  10: F=-180579.818750 eV  dr2=9.37e-5  M=0.000 μB ∫|m|=0.464 μB
SCF iter  19: F=-180579.823164 eV  dr2=1.01e-10  M=0.000 μB ∫|m|=0.000 μB
SCF converged after 19 iterations
Magnetization: 0.0000 μB (279.0000 up, 279.0000 down)
Absolute magnetization: 0.0001 μB (∫|ρ↑−ρ↓|, with the PAW one-centre terms)
E sigma→0 (E₀):  -180579.823164 eV

Our DFT code, spin-polarised r²SCAN, polymorph S6, seeded moments: parallel (some lines and columns)
Crystal: 45 atoms, lattice volume = 1180.046 Å³
Starting moments: Σ|m| = 45 μB on 45 of 45 sites
SCF iter   1: F=-180504.380651 eV  dr2=9.69e1  M=3.258 μB ∫|m|=4.445 μB
SCF iter   2: F=-180567.608502 eV  dr2=2.21e1  M=0.068 μB ∫|m|=2.532 μB
SCF iter  10: F=-180579.778855 eV  dr2=3.07e-4  M=0.000 μB ∫|m|=0.202 μB
SCF iter  19: F=-180579.779886 eV  dr2=4.25e-10  M=0.000 μB ∫|m|=0.000 μB
SCF converged after 19 iterations
Magnetization: 0.0000 μB (279.0000 up, 279.0000 down)
Absolute magnetization: 0.0001 μB (∫|ρ↑−ρ↓|, with the PAW one-centre terms)
E sigma→0 (E₀):  -180579.779886 eV

Our DFT code, spin-polarised r²SCAN, polymorph S6, seeded moments: opposed 1 (some lines and columns)
Crystal: 45 atoms, lattice volume = 1180.046 Å³
Starting moments: Σ|m| = 45 μB on 45 of 45 sites
SCF iter   1: F=-180504.242669 eV  dr2=9.66e1  M=0.528 μB ∫|m|=8.249 μB
SCF iter   2: F=-180563.764011 eV  dr2=2.63e1  M=0.000 μB ∫|m|=5.334 μB
SCF iter  11: F=-180579.779738 eV  dr2=5.99e-5  M=0.000 μB ∫|m|=0.074 μB
SCF iter  20: F=-180579.779886 eV  dr2=1.49e-10  M=0.000 μB ∫|m|=0.000 μB
SCF converged after 20 iterations
Magnetization: 0.0000 μB (279.0000 up, 279.0000 down)
Absolute magnetization: 0.0001 μB (∫|ρ↑−ρ↓|, with the PAW one-centre terms)
E sigma→0 (E₀):  -180579.779886 eV

Our DFT code, spin-polarised r²SCAN, polymorph S6, seeded moments: opposed 2 (some lines and columns)
Crystal: 45 atoms, lattice volume = 1180.046 Å³
Starting moments: Σ|m| = 45 μB on 45 of 45 sites
SCF iter   1: F=-180504.487097 eV  dr2=9.65e1  M=0.422 μB ∫|m|=7.744 μB
SCF iter   2: F=-180564.965022 eV  dr2=2.49e1  M=-0.000 μB ∫|m|=4.955 μB
SCF iter  11: F=-180579.779740 eV  dr2=5.17e-5  M=0.000 μB ∫|m|=0.076 μB
SCF iter  20: F=-180579.779886 eV  dr2=1.38e-10  M=0.000 μB ∫|m|=0.000 μB
SCF converged after 20 iterations
Magnetization: 0.0000 μB (279.0000 up, 279.0000 down)
Absolute magnetization: 0.0001 μB (∫|ρ↑−ρ↓|, with the PAW one-centre terms)
E sigma→0 (E₀):  -180579.779886 eV

Our DFT code, spin-polarised r²SCAN, polymorph S7, seeded moments: parallel (some lines and columns)
Crystal: 30 atoms, lattice volume = 805.581 Å³
Starting moments: Σ|m| = 30 μB on 30 of 30 sites
SCF iter   1: F=-120259.212223 eV  dr2=1.46e2  M=4.163 μB ∫|m|=4.676 μB
SCF iter   2: F=-120360.119185 eV  dr2=3.60e1  M=1.164 μB ∫|m|=2.204 μB
SCF iter  14: F=-120386.521082 eV  dr2=2.70e-5  M=0.000 μB ∫|m|=0.037 μB
SCF iter  26: F=-120386.521142 eV  dr2=8.43e-11  M=0.000 μB ∫|m|=0.000 μB
SCF converged after 26 iterations
Magnetization: 0.0000 μB (186.0000 up, 186.0000 down)
Absolute magnetization: 0.0001 μB (∫|ρ↑−ρ↓|, with the PAW one-centre terms)
E sigma→0 (E₀):  -120386.521142 eV

Our DFT code, spin-polarised r²SCAN, polymorph S7, seeded moments: opposed 1 (some lines and columns)
Crystal: 30 atoms, lattice volume = 805.581 Å³
Starting moments: Σ|m| = 30 μB on 30 of 30 sites
SCF iter   1: F=-120279.507622 eV  dr2=1.26e2  M=0.233 μB ∫|m|=6.874 μB
SCF iter   2: F=-120360.845759 eV  dr2=3.52e1  M=0.074 μB ∫|m|=4.438 μB
SCF iter  13: F=-120386.521024 eV  dr2=6.43e-5  M=0.000 μB ∫|m|=0.055 μB
SCF iter  24: F=-120386.521142 eV  dr2=3.31e-10  M=0.000 μB ∫|m|=0.000 μB
SCF converged after 24 iterations
Magnetization: 0.0000 μB (186.0000 up, 186.0000 down)
Absolute magnetization: 0.0001 μB (∫|ρ↑−ρ↓|, with the PAW one-centre terms)
E sigma→0 (E₀):  -120386.521142 eV

Our DFT code, spin-polarised r²SCAN, polymorph S7, seeded moments: opposed 2 (some lines and columns)
Crystal: 30 atoms, lattice volume = 805.581 Å³
Starting moments: Σ|m| = 30 μB on 30 of 30 sites
SCF iter   1: F=-120277.145345 eV  dr2=1.28e2  M=-0.528 μB ∫|m|=5.813 μB
SCF iter   2: F=-120360.261992 eV  dr2=3.58e1  M=0.096 μB ∫|m|=3.416 μB
SCF iter  13: F=-120386.521060 eV  dr2=4.76e-5  M=0.000 μB ∫|m|=0.039 μB
SCF iter  25: F=-120386.521142 eV  dr2=8.78e-11  M=0.000 μB ∫|m|=0.000 μB
SCF converged after 25 iterations
Magnetization: 0.0000 μB (186.0000 up, 186.0000 down)
Absolute magnetization: 0.0001 μB (∫|ρ↑−ρ↓|, with the PAW one-centre terms)
E sigma→0 (E₀):  -120386.521142 eV

Our DFT code, spin-polarised r²SCAN, polymorph S8, seeded moments: parallel (some lines and columns)
Crystal: 60 atoms, lattice volume = 1629.101 Å³
Starting moments: Σ|m| = 60 μB on 60 of 60 sites
SCF iter   1: F=-240625.922042 eV  dr2=1.79e2  M=5.514 μB ∫|m|=6.776 μB
SCF iter   2: F=-240729.935249 eV  dr2=6.10e1  M=1.418 μB ∫|m|=3.902 μB
SCF iter  15: F=-240773.108752 eV  dr2=9.47e-5  M=0.000 μB ∫|m|=0.165 μB
SCF iter  29: F=-240773.109267 eV  dr2=6.66e-11  M=0.000 μB ∫|m|=0.000 μB
SCF converged after 29 iterations
Magnetization: 0.0000 μB (372.0000 up, 372.0000 down)
Absolute magnetization: 0.0002 μB (∫|ρ↑−ρ↓|, with the PAW one-centre terms)
E sigma→0 (E₀):  -240773.109267 eV

Our DFT code, spin-polarised r²SCAN, polymorph S8, seeded moments: opposed 1 (some lines and columns)
Crystal: 60 atoms, lattice volume = 1629.101 Å³
Starting moments: Σ|m| = 60 μB on 60 of 60 sites
SCF iter   1: F=-240633.332366 eV  dr2=1.71e2  M=-0.662 μB ∫|m|=11.938 μB
SCF iter   2: F=-240732.224344 eV  dr2=5.84e1  M=-0.090 μB ∫|m|=7.946 μB
SCF iter  10: F=-240773.103765 eV  dr2=6.15e-4  M=0.000 μB ∫|m|=0.622 μB
SCF iter  19: F=-240773.109267 eV  dr2=3.42e-10  M=0.000 μB ∫|m|=0.000 μB
SCF converged after 19 iterations
Magnetization: 0.0000 μB (372.0000 up, 372.0000 down)
Absolute magnetization: 0.0002 μB (∫|ρ↑−ρ↓|, with the PAW one-centre terms)
E sigma→0 (E₀):  -240773.109267 eV

Our DFT code, spin-polarised r²SCAN, polymorph S8, seeded moments: opposed 2 (some lines and columns)
Crystal: 60 atoms, lattice volume = 1629.101 Å³
Starting moments: Σ|m| = 60 μB on 60 of 60 sites
SCF iter   1: F=-240636.970522 eV  dr2=1.68e2  M=-0.040 μB ∫|m|=10.151 μB
SCF iter   2: F=-240731.361207 eV  dr2=5.93e1  M=-0.344 μB ∫|m|=6.592 μB
SCF iter  15: F=-240773.109130 eV  dr2=9.65e-5  M=0.000 μB ∫|m|=0.067 μB
SCF iter  28: F=-240773.109267 eV  dr2=3.43e-10  M=0.000 μB ∫|m|=0.000 μB
SCF converged after 28 iterations
Magnetization: 0.0000 μB (372.0000 up, 372.0000 down)
Absolute magnetization: 0.0002 μB (∫|ρ↑−ρ↓|, with the PAW one-centre terms)
E sigma→0 (E₀):  -240773.109267 eV
